# Inelastic neutron scattering: MnAsTe4F, polymorph S10

The nominal charges in MnAsTe4F are Mn +4, As +5, Te -2 and F -1.

Inelastic neutron scattering of polymorph S10: peaks of a powder's coherent one-phonon spectrum at 20 K, from the learned potential's phonons, averaged over Q from 2 to 10 1/Å
A peak is a bin, 0.64 meV wide, that stands over three combined standard errors above the dip between it and any higher one. The search starts after the first bin that lies wholly above 0.1 THz, and at most the ten highest are listed.
| Energy (meV) | THz | S (fm² per meV and atom) | Standard error of S over ten batches of directions |
| --- | --- | --- | --- |
| 4.2 | 1.01 | 0.1995 | ±0.0088 |
| 7.4 | 1.79 | 0.1990 | ±0.0043 |
| 10.0 | 2.41 | 0.1673 | ±0.0037 |
| 11.3 | 2.72 | 0.1227 | ±0.0023 |
| 13.2 | 3.19 | 0.0695 | ±0.0017 |
| 17.7 | 4.28 | 0.0935 | ±0.0019 |
| 19.0 | 4.59 | 0.1430 | ±0.0043 |
| 20.3 | 4.90 | 0.1228 | ±0.0039 |
| 22.8 | 5.52 | 0.1048 | ±0.0026 |
| 49.2 | 11.90 | 0.0715 | ±0.0029 |

Limits and warnings
The bars cover the sampling alone. Incoherent scattering, absorption, scattering by several phonons and the modes' widths are left out, as is which Q and E an instrument can reach.
With the force constants interpolated between the supercell's own wave vectors, S10 has imaginary modes down to 0.46i THz, which are left out of any sum that meets them. At q = (−1/2, 0, 0) in the conventional cell's reciprocal axes, interpolation gives 0.45i THz, and a supercell that holds that wave vector gives 0.74 THz. So that mode is an artefact of the interpolation. False softness tends to overstate the atoms' thermal motion, and makes other values that hang on the lowest modes less sure.
In S10 53% of the rms force at 600 K isn't harmonic, so its values at that temperature and above are rough.
No separate long-range electric term is added to the phonons, so the splitting of longitudinal from transverse optical modes is missing at Γ and rough near it.
The potential has no spins, and magnetic scattering is left out.

Wall time and hardware
The phonons, the pair distributions and the neutron spectra together, in the learned potential, for S10 (14 atoms in the cell): 6 s on one H100 and 20 CPU cores, both shared with up to five other calculations.
